# The study of a defect for F1-1: Li4MgN2O8

Its self-consistent runs, the preliminary ones and those for corrections included. Energies and band edges depend on the cutoff and k-points, and different programs and functionals share no zero. A gap that is reported also takes in k-points off these meshes
| Program | Functional | Cutoff (eV) | Cell | Å³/atom | k-points | Energy (eV) | Band edges on its mesh (eV) | Pressure (GPa) | Largest force (eV/Å) |
| --- | --- | --- | --- | --- | --- | --- | --- | --- | --- |
| Our DFT code | r2scan+rvv10 | 500 | Li16Mg4N8O32 | 9.454 | 10 | −32249.35561 | 4.0802 6.0248 | −0.008 | 0.0653 |
| Our DFT code | r2scan+rvv10 | 500 | Li16Mg4N8O32 | 9.443 | 10 | −32249.36078 | 4.0960 6.0241 | 0.002 | 0.0022 |
| Our DFT code | r2scan+rvv10 | 500 | Li16Mg4N8O32 | 9.443 | 37 | −32249.36066 | 4.0960 6.0235 | 0.002 | 0.0023 |
| Our DFT code | r2scan (the frozen core as stored) | 500 | Li16Mg4N8O32 | 9.443 | 10 | −32263.29668 | 4.1121 6.0311 | 0.786 | 0.0710 |
| Our DFT code | r2scan (the frozen core as stored) | 500 | Li16Mg4N8O32 | 9.443 | 37 | −32263.29656 | 4.1121 6.0305 | 0.786 | 0.0710 |
| Our DFT code | r2scan (the frozen core as stored) | 500 | Li16Mg4N8O32 | 9.443 | 37 | −32263.29656 | 4.1121 6.0305 |  |  |
| Our DFT code | hse06 (the frozen core as stored) | 500 | Li16Mg4N8O32 | 9.443 | 7 | −32192.48512 | 3.3677 6.4990 |  |  |
| Our DFT code | r2scan (the frozen core as stored) | 500 | Li16Mg4N8O32 | 9.443 | 22 | −32263.29657 | 4.1121 6.0302 | 0.786 | 0.0710 |
| VASP | r2scan | 420 | Li16Mg4N8O32 | 9.443 | 22 | −403.89708 |  | −1.225 | 0.6492 |
| VASP | r2scan+rvv10 | 420 | Li16Mg4N8O32 | 9.443 | 22 | −395.98516 |  | −2.065 | 0.7127 |
| Our DFT code | r2scan | 500 | Li16Mg4N8O32 | 9.443 | 10 | −32263.26917 | 4.1136 6.0351 | 0.825 | 0.0598 |
| Our DFT code | r2scan | 500 | Li16Mg4N8O32 | 9.443 | 37 | −32263.26905 | 4.1136 6.0345 | 0.825 | 0.0598 |
| Our DFT code | r2scan | 500 | Li16Mg4N8O32 | 9.443 | 10 | −32263.26917 | 4.1136 6.0351 |  |  |
| Our DFT code | r2scan | 500 | Li16Mg4N8O32 | 9.443 | 16 | −32263.26912 | 4.1136 6.0351 |  |  |
| VASP | r2scan+rvv10 | 420 | Li1 | 21.007 | 104 | −2.31585 |  | 0.018 | 0.0000 |
| VASP | r2scan+rvv10 | 420 | Mg2 | 22.578 | 105 | −8.04282 |  | −0.419 | 0.0000 |
| VASP | r2scan+rvv10 | 420 | N2 | 764.940 | 1 | −17.72354 |  | 0.018 | 2.9433 |
| Our DFT code | r2scan+rvv10 (spin) | 500 | Li2O1 | 7.961 | 20 | −981.73639 | 2.7306 8.6154 | −0.514 | 0.0000 |
| Our DFT code | r2scan+rvv10 | 500 | Li2O1 | 7.923 | 16 | −981.73658 | 2.7640 8.4828 | −0.097 | 0.0000 |
| Our DFT code | r2scan+rvv10 | 500 | Li2O1 | 7.923 | 72 | −981.73661 | 2.7638 8.4828 | −0.097 | 0.0000 |
| Our DFT code | r2scan+rvv10 (spin) | 500 | Mg1O1 | 9.263 | 29 | −2497.66758 | 7.8107 13.4799 | −0.560 | 0.0000 |
| Our DFT code | r2scan+rvv10 | 500 | Mg1O1 | 9.223 | 20 | −2497.66765 | 7.8645 13.5781 | 0.170 | 0.0000 |
| Our DFT code | r2scan+rvv10 | 500 | Mg1O1 | 9.223 | 73 | −2497.66769 | 7.8644 13.5781 | 0.172 | 0.0000 |
| Our DFT code | r2scan+rvv10 (spin) | 500 | Li2N2O6 | 9.478 | 16 | −4583.75931 | 2.3998 6.0792 | −0.920 | 0.0893 |
| Our DFT code | r2scan+rvv10 | 500 | Li2N2O6 | 9.219 | 16 | −4583.77106 | 2.6372 6.3284 | 0.045 | 0.0197 |
| Our DFT code | r2scan+rvv10 | 500 | Li2N2O6 | 9.219 | 55 | −4583.77105 | 2.6523 6.3235 | 0.045 | 0.0197 |
| Our DFT code | r2scan+rvv10 (spin) | 500 | Li4O4 | 7.877 | 20 | −3095.23988 | 4.3562 7.1679 | −0.138 | 0.0328 |
| Our DFT code | r2scan+rvv10 | 500 | Li4O4 | 7.877 | 16 | −3095.23989 | 4.3534 7.1679 | −0.138 | 0.0330 |
| Our DFT code | r2scan+rvv10 | 500 | Li4O4 | 7.877 | 57 | −3095.23990 | 4.3572 7.1679 | −0.138 | 0.0329 |
| Our DFT code | r2scan+rvv10 (spin) | 500 | Li1Mg31O32 | 9.227 | 4 | −78200.54376 |  | −0.076 | 0.0635 |
| Our DFT code | r2scan+rvv10 | 500 | Li1Mg31O32 | 9.225 | 6 | −78200.56106 |  | −0.071 | 0.0253 |
| Our DFT code | r2scan+rvv10 | 500 | Li1Mg31O32 | 9.225 | 19 | −78200.54516 |  | −0.066 | 0.0272 |

Its other runs
| Program | Run | Functional | Cutoff or basis | Atoms | k-mesh | Charge | Energy (eV) | Levels round the gap (eV) |
| --- | --- | --- | --- | --- | --- | --- | --- | --- |
| VASP | supercell | pbesol | 420 eV | 120 | one point |  | −715.08702 | 1.756 1.901 3.430 3.522 |
| VASP | supercell | pbesol | 420 eV | 119 | one point | +2 | −712.88478 | 1.683 1.841 3.341 3.465 |
| VASP | supercell | pbesol | 420 eV | 119 | one point | +2 | −711.85515 | 1.369 1.421 1.570 3.434 |
| VASP | supercell | pbesol | 420 eV | 119 | one point | +2 | −711.89463 | 1.392 1.431 1.577 3.423 |
| VASP | supercell | pbesol | 420 eV | 119 | one point |  | −706.01792 | 1.756 3.463 3.551 3.631 |
| VASP | supercell | pbesol | 420 eV | 119 | one point |  | −706.01844 | 1.752 3.464 3.551 3.631 |
| VASP | supercell | pbesol | 420 eV | 119 | one point | +1 | −709.50460 | 1.792 3.389 3.474 3.554; 1.629 1.794 3.492 3.575 |
| VASP | supercell | pbesol | 420 eV | 119 | one point | +1 | −709.50356 | 1.792 3.393 3.478 3.556; 1.631 1.794 3.495 3.578 |
| VASP | supercell | r2scan+rvv10 | 420 eV | 120 | one point |  | −792.08295 | 1.497 1.639 3.434 3.523 |
| VASP | supercell | r2scan+rvv10 | 420 eV | 119 | one point | +2 | −788.77042 | 1.419 1.569 3.346 3.475 |
| VASP | supercell distorted for a carrier | pbesol | 420 eV | 119 | one point | +2 | −712.25288 | 1.699 1.817 2.060 3.384 |
| VASP | supercell distorted for a carrier | pbesol | 420 eV | 119 | one point | +2 | −712.26303 | 1.704 1.823 2.064 3.442 |
| VASP | supercell distorted for a carrier | r2scan+rvv10 | 420 eV | 119 | one point | +2 | −788.03577 | 1.462 1.581 1.823 3.423 |
| VASP | supercell distorted for a carrier | r2scan+rvv10 | 420 eV | 119 | one point | +2 | −788.03729 | 1.437 1.544 1.782 3.391 |
| VASP | supercell | pbesol | 420 eV | 119 | one point | +2 | −712.88557 | 1.680 1.839 3.319 3.456 |
| VASP | supercell | pbesol | 420 eV | 119 | one point | +2 | −712.88604 | 1.683 1.840 3.331 3.455 |
